# Thermal expansion and heat capacity: Cs15Na3Nb2V2AsPO24, polymorph S256

The nominal charges in Cs15Na3Nb2V2AsPO24 are Cs +1, Na +1, Nb +5, V +5, As +5, P +5 and O -2.

Thermal expansion and heat capacity of polymorph S256, from harmonic phonons in the learned potential
| At 300 K | Value | Error bar | The bar covers |
| --- | --- | --- | --- |
| Volume expansion, first order (10⁻⁶/K) | 63.3 | ±9.0 | supercell, mesh and strain; the two theories |
| Volume expansion, quasi-harmonic over volume (10⁻⁶/K) | 72.0 | ±8.8 | the two theories; the fit's range |
| Grüneisen parameter, αBV/Cv | 1.22 | ±0.17 | supercell, mesh and strain; the two theories |
| Cp (J/(K mol of atoms)) | 21.19 | ±0.16 | supercell, mesh and strain; the expansion's bar |
| Vibrational entropy (J/(K mol of atoms)) | 33.10 | ±0.03 | supercell, mesh and strain |
| Static bulk modulus (GPa) | 30.7 | ±0.1 | supercell, mesh and strain |
| Bulk modulus, quasi-harmonic over volume (GPa) | 27.4 | ±0.3 | the fit's range |
| Cp (J/(g K)) | 0.358 | ±0.003 | supercell, mesh and strain; the expansion's bar |
| Debye temperature of the hot limit, from the mean square frequency (K) | 724 | not calculated | nothing |

Linear expansion of S256 at 300 K, to first order (10⁻⁶/K)
| Run | Along a | Along b | Along c | Least principal value | Middle | Greatest |
| --- | --- | --- | --- | --- | --- | --- |
| Main | 44.4 | 9.4 | 7.6 | −4.0 | 14.1 | 53.3 |
| Repeated with other settings | 36.2 | 13.2 | 15.8 | 6.3 | 18.2 | 41.1 |

Against temperature
| T (K) | Volume expansion, first order (10⁻⁶/K) | Volume expansion, quasi-harmonic over volume (10⁻⁶/K) | Cp, first order (J/(g K)) | Bulk modulus, quasi-harmonic over volume (GPa) |
| --- | --- | --- | --- | --- |
| 100 | 52.3 | 56.3 | 0.234 | 29.7 |
| 200 | 60.6 | 66.9 | 0.314 | 28.6 |
| 300 | 63.3 | 72.0 | 0.358 | 27.4 |
| 400 | 64.7 | 76.0 | 0.386 | 26.3 |
| 600 | 65.9 | 83.0 | 0.418 | 24.0 |

Sources of the error bar on the first-order volume expansion of S256, added in quadrature
| Source | Arithmetic | Change (10⁻⁶/K) |
| --- | --- | --- |
| supercell, mesh and strain | 65.59 − 63.32 | 2.27 |
| the two theories | 72.04 − 63.32 | 8.72 |

Limits and warnings
No bar covers anharmonicity beyond the quasi-harmonic level or the functional's error.
With the force constants interpolated between the supercell's own wave vectors, S256 has imaginary modes down to 0.31i THz, which are left out of any sum that meets them. At q = (0, 1/2, 0) in the conventional cell's reciprocal axes, interpolation gives 0.31i THz, and a supercell that holds that wave vector gives 0.21i THz. So the potential has a weak instability there, and values that hang on the lowest modes are unsure.
In S256 54% of the rms force at 600 K isn't harmonic, so its values at that temperature and above are rough.
For O in S256 43% of the rms force isn't harmonic at 300 K, so that element's motion is rough from there.
No separate long-range electric term is added to the phonons, so the splitting of longitudinal from transverse optical modes is missing at Γ and rough near it.
Values above room temperature assume that the phase survives.

Wall time and hardware
The relaxation and the phonons at rest, under strain and at each volume, with their tests, in the learned potential, for S256 (48 atoms in the cell): 138 s on one H100 and 20 CPU cores, both shared with up to five other calculations.
